# A search under pressure: Ta3Al5Te12N2

DFT here is VASP in r²SCAN+rVV10.

S689 at 5 GPa, as DFT relaxed it:
Cm; a 13.551, b 3.578, c 21.101, α 90.0, β 107.8, γ 90.0
Ta 2a 0.669 0.000 0.882
Ta 2a 0.438 0.000 0.819
Ta 2a 0.351 0.000 0.138
Al 2a 0.432 0.500 0.602
Al 2a 0.555 0.500 0.406
Al 2a 0.141 0.000 0.134
Al 2a 0.302 0.000 0.486
Al 2a 0.677 0.000 0.521
Te 2a 0.576 0.000 0.609
Te 2a 0.401 0.000 0.395
Te 2a 0.545 0.500 0.929
Te 2a 0.249 0.500 0.039
Te 2a 0.564 0.500 0.774
Te 2a 0.278 0.500 0.220
Te 2a 0.831 0.500 0.919
Te 2a 0.500 0.000 0.067
Te 2a 0.770 0.000 0.779
Te 2a 0.510 0.500 0.209
Te 2a 0.351 0.000 0.673
Te 2a 0.637 0.000 0.342
N 2a 0.321 0.500 0.526
N 2a 0.660 0.500 0.487
Ta has 7 or 8 Te at 2.75–3.15 Å; Al has 4 or 5 Te/N at 1.84–2.81 Å.

VASP's OSZICAR for S689 at 5 GPa, and the stress from its OUTCAR, to which the script adds a correction for the finite basis (the Pulay stress):
       N       E                     dE             d eps       ncg     rms          rms(c)
DAV:   1    -0.528141132736E+03   -0.52814E+03   -0.86348E+01 13755   0.174E+01    0.248E+01
DAV:   2    -0.646246965075E+03   -0.11811E+03   -0.86518E+02 18255   0.606E+01    0.607E+01
DAV:   3    -0.510000305549E+03    0.13625E+03   -0.45950E+02 16695   0.393E+01    0.277E+01
DAV:   4    -0.516721048993E+03   -0.67207E+01   -0.70332E+01 13515   0.156E+01    0.391E+01
DAV:   5    -0.518746167782E+03   -0.20251E+01   -0.38688E+00 14640   0.713E+00    0.516E+01
DAV:   6    -0.516283813828E+03    0.24624E+01   -0.29112E+00 15540   0.474E+00    0.375E+01
DAV:   7    -0.518086166529E+03   -0.18024E+01   -0.22309E+01 13095   0.822E+00    0.122E+01
DAV:   8    -0.515993446104E+03    0.20927E+01   -0.19016E+01 15120   0.662E+00    0.970E+00
DAV:   9    -0.516026700160E+03   -0.33254E-01   -0.83432E-01 13245   0.262E+00    0.869E+00
DAV:  10    -0.516041204002E+03   -0.14504E-01   -0.11371E-01 13920   0.990E-01    0.896E+00
DAV:  11    -0.516038879034E+03    0.23250E-02   -0.36080E-02 15495   0.556E-01    0.686E+00
DAV:  12    -0.515988306671E+03    0.50572E-01   -0.13847E-01 13995   0.108E+00    0.383E+00
DAV:  13    -0.515985146459E+03    0.31602E-02   -0.93120E-02 13920   0.865E-01    0.245E+00
DAV:  14    -0.515979881128E+03    0.52653E-02   -0.11073E-02 13650   0.303E-01    0.202E+00
DAV:  15    -0.515978081353E+03    0.17998E-02   -0.29474E-03 14400   0.141E-01    0.209E+00
DAV:  16    -0.515970929201E+03    0.71522E-02   -0.58923E-03 15900   0.212E-01    0.202E+00
DAV:  17    -0.515965581900E+03    0.53473E-02   -0.78315E-03 13965   0.223E-01    0.105E+00
DAV:  18    -0.515965113423E+03    0.46848E-03   -0.20995E-03 14325   0.119E-01    0.118E+00
DAV:  19    -0.515964561863E+03    0.55156E-03   -0.58922E-04 13485   0.670E-02    0.884E-01
DAV:  20    -0.515963898472E+03    0.66339E-03   -0.69812E-04 15435   0.599E-02    0.760E-01
DAV:  21    -0.515963192375E+03    0.70610E-03   -0.43909E-03 13920   0.165E-01    0.179E-01
DAV:  22    -0.515963225832E+03   -0.33458E-04   -0.59763E-04 12510   0.624E-02    0.249E-01
DAV:  23    -0.515963222463E+03    0.33688E-05   -0.45097E-05 14520   0.196E-02
   1 F= -.51596322E+03 E0= -.51594992E+03  d E =-.265961E-01
  in kB      50.11846    50.28447    49.82437    -0.00000     0.00000    -0.18540
  external pressure =       50.08 kB  Pullay stress =        0.00 kB

P1 at 5 GPa, as DFT relaxed it:
Cm; a 13.433, b 3.467, c 21.574, α 90.0, β 99.8, γ 90.0
Ta 2a 0.494 0.500 0.565
Ta 2a 0.354 0.000 0.287
Ta 2a 0.574 0.000 0.693
Al 2a 0.202 0.500 0.130
Al 2a 0.634 0.500 0.878
Al 2a 0.415 0.000 0.415
Al 2a 0.573 0.000 0.987
Al 2a 0.231 0.000 0.012
Te 2a 0.433 0.000 0.056
Te 2a 0.799 0.000 0.905
Te 2a 0.590 0.000 0.492
Te 2a 0.335 0.000 0.518
Te 2a 0.512 0.500 0.337
Te 2a 0.411 0.500 0.673
Te 2a 0.250 0.500 0.355
Te 2a 0.686 0.500 0.627
Te 2a 0.148 0.000 0.208
Te 2a 0.715 0.500 0.765
Te 2a 0.386 0.500 0.190
Te 2a 0.498 0.000 0.813
N 2a 0.599 0.500 0.957
N 2a 0.196 0.500 0.046
Ta has 6 or 7 Te at 2.70–3.00 Å; Al has 4 or 6 Te/N at 1.80–3.14 Å; Te–Te contacts of 2.94 Å.

VASP's OSZICAR for P1 at 5 GPa, and the stress from its OUTCAR, to which the script adds a correction for the finite basis (the Pulay stress):
       N       E                     dE             d eps       ncg     rms          rms(c)
DAV:   1    -0.529135428161E+03   -0.52914E+03   -0.34673E+01 13200   0.265E+01    0.161E+01
DAV:   2    -0.604656093223E+03   -0.75521E+02   -0.29489E+02 13920   0.550E+01    0.438E+01
DAV:   3    -0.508867223323E+03    0.95789E+02   -0.22359E+02 12816   0.495E+01    0.291E+01
DAV:   4    -0.517491553990E+03   -0.86243E+01   -0.55876E+01 12832   0.172E+01    0.509E+01
DAV:   5    -0.517510250823E+03   -0.18697E-01   -0.28528E+00 15200   0.762E+00    0.556E+01
DAV:   6    -0.517553007255E+03   -0.42756E-01   -0.83286E-02 13168   0.110E+00    0.562E+01
DAV:   7    -0.517348183323E+03    0.20482E+00   -0.55096E-02 14776   0.931E-01    0.558E+01
DAV:   8    -0.520419706373E+03   -0.30715E+01   -0.10660E+01 13024   0.110E+01    0.689E+01
DAV:   9    -0.523385663434E+03   -0.29660E+01   -0.44851E+00 13336   0.577E+00    0.804E+01
DAV:  10    -0.522297288441E+03    0.10884E+01   -0.10160E+00 12704   0.333E+00    0.781E+01
DAV:  11    -0.521505938185E+03    0.79135E+00   -0.74709E-01 15208   0.314E+00    0.765E+01
DAV:  12    -0.521498667877E+03    0.72703E-02   -0.49003E-01 12584   0.292E+00    0.752E+01
DAV:  13    -0.518985171318E+03    0.25135E+01   -0.25528E+00 13320   0.528E+00    0.678E+01
DAV:  14    -0.518799429489E+03    0.18574E+00   -0.38987E-01 13112   0.175E+00    0.661E+01
DAV:  15    -0.518873069294E+03   -0.73640E-01   -0.22980E-02 13320   0.584E-01    0.667E+01
DAV:  16    -0.518678559658E+03    0.19451E+00   -0.14784E-02 12696   0.536E-01    0.657E+01
DAV:  17    -0.517486671624E+03    0.11919E+01   -0.68829E-01 12136   0.267E+00    0.589E+01
DAV:  18    -0.517556277572E+03   -0.69606E-01   -0.10460E-01 13480   0.108E+00    0.584E+01
DAV:  19    -0.517461954634E+03    0.94323E-01   -0.14530E-02 13968   0.391E-01    0.577E+01
DAV:  20    -0.517495271089E+03   -0.33316E-01   -0.18001E-03 13424   0.159E-01    0.576E+01
DAV:  21    -0.517461278015E+03    0.33993E-01   -0.95111E-04 13448   0.117E-01    0.571E+01
DAV:  22    -0.517407452146E+03    0.53826E-01   -0.13481E-02 14696   0.484E-01    0.542E+01
DAV:  23    -0.517404545113E+03    0.29070E-02   -0.33879E-03 12688   0.175E-01    0.536E+01
DAV:  24    -0.517386099317E+03    0.18446E-01   -0.55354E-04 14072   0.882E-02    0.534E+01
DAV:  25    -0.517295629130E+03    0.90470E-01   -0.69480E-03 13768   0.298E-01    0.517E+01
DAV:  26    -0.517209210993E+03    0.86418E-01   -0.15738E-02 13432   0.383E-01    0.488E+01
DAV:  27    -0.517134736654E+03    0.74474E-01   -0.70545E-03 15032   0.313E-01    0.469E+01
DAV:  28    -0.516867702909E+03    0.26703E+00   -0.71056E-02 14032   0.919E-01    0.406E+01
DAV:  29    -0.516490084603E+03    0.37762E+00   -0.24660E-01 13520   0.156E+00    0.297E+01
DAV:  30    -0.516431578378E+03    0.58506E-01   -0.65975E-02 14736   0.805E-01    0.263E+01
DAV:  31    -0.516395955409E+03    0.35623E-01   -0.66375E-03 14440   0.310E-01    0.244E+01
DAV:  32    -0.516221914545E+03    0.17404E+00   -0.14523E-01 14456   0.138E+00    0.162E+01
DAV:  33    -0.516175582173E+03    0.46332E-01   -0.63697E-02 14968   0.929E-01    0.113E+01
DAV:  34    -0.516132220957E+03    0.43361E-01   -0.37605E-02 13800   0.652E-01    0.734E+00
DAV:  35    -0.516108786555E+03    0.23434E-01   -0.50778E-02 14728   0.704E-01    0.314E+00
DAV:  36    -0.516108296582E+03    0.48997E-03   -0.67401E-03 12544   0.210E-01    0.271E+00
DAV:  37    -0.516106692776E+03    0.16038E-02   -0.11680E-03 13376   0.133E-01    0.217E+00
DAV:  38    -0.516104470496E+03    0.22223E-02   -0.20599E-03 12432   0.144E-01    0.155E+00
DAV:  39    -0.516103399285E+03    0.10712E-02   -0.33828E-03 13008   0.178E-01    0.950E-01
DAV:  40    -0.516103389380E+03    0.99055E-05   -0.10851E-03 12936   0.939E-02    0.655E-01
DAV:  41    -0.516103221173E+03    0.16821E-03   -0.14857E-04 12520   0.607E-02    0.461E-01
DAV:  42    -0.516103114460E+03    0.10671E-03   -0.22336E-04 14400   0.576E-02    0.334E-01
DAV:  43    -0.516103095177E+03    0.19283E-04   -0.61901E-05 12744   0.251E-02    0.292E-01
DAV:  44    -0.516103067169E+03    0.28007E-04   -0.41059E-05 12320   0.324E-02    0.275E-01
DAV:  45    -0.516103058512E+03    0.86570E-05   -0.54982E-05 13624   0.287E-02    0.138E-01
DAV:  46    -0.516103058637E+03   -0.12518E-06   -0.12500E-05  7344   0.128E-02
   1 F= -.51610306E+03 E0= -.51609189E+03  d E =-.223285E-01
  in kB      49.59152    49.38108    49.52372     0.00000     0.00000     0.04310
  external pressure =       49.50 kB  Pullay stress =        0.00 kB

P2 at 5 GPa, as DFT relaxed it:
Cm; a 13.024, b 3.373, c 22.476, α 90.0, β 95.8, γ 90.0
Ta 2a 0.262 0.000 0.576
Ta 2a 0.288 0.500 0.284
Ta 2a 0.197 0.000 0.696
Al 2a 0.265 0.000 0.114
Al 2a 0.195 0.500 0.869
Al 2a 0.260 0.500 0.408
Al 2a 0.312 0.000 0.975
Al 2a 0.163 0.500 0.002
Te 2a 0.041 0.000 0.905
Te 2a 0.478 0.000 0.050
Te 2a 0.137 0.000 0.463
Te 2a 0.384 0.500 0.512
Te 2a 0.129 0.000 0.304
Te 2a 0.359 0.500 0.669
Te 2a 0.409 0.000 0.364
Te 2a 0.100 0.500 0.603
Te 2a 0.400 0.000 0.212
Te 2a 0.077 0.500 0.759
Te 2a 0.157 0.500 0.173
Te 2a 0.319 0.000 0.809
N 2a 0.268 0.500 0.945
N 2a 0.217 0.000 0.035
Ta has 7 Te at 2.75–2.88 Å; Al has 4 to 7 Te/N at 1.82–3.22 Å.

VASP's OSZICAR for P2 at 5 GPa, and the stress from its OUTCAR, to which the script adds a correction for the finite basis (the Pulay stress):
       N       E                     dE             d eps       ncg     rms          rms(c)
DAV:   1     0.692001552200E+03    0.69200E+03   -0.65779E+04  8848   0.143E+03
DAV:   2    -0.418999884271E+03   -0.11110E+04   -0.10590E+04 11848   0.368E+02
DAV:   3    -0.546935495273E+03   -0.12794E+03   -0.12535E+03 11024   0.136E+02
DAV:   4    -0.553468475930E+03   -0.65330E+01   -0.64811E+01 13008   0.415E+01
DAV:   5    -0.553630435834E+03   -0.16196E+00   -0.16135E+00 11840   0.604E+00
DAV:   6    -0.553637294676E+03   -0.68588E-02   -0.68458E-02 13248   0.140E+00    0.491E+01
DAV:   7    -0.521950895681E+03    0.31686E+02   -0.32906E+00 10472   0.805E+00    0.480E+01
DAV:   8    -0.515899945542E+03    0.60510E+01   -0.25659E+01 14576   0.211E+01    0.400E+01
DAV:   9    -0.516116936721E+03   -0.21699E+00   -0.12389E+01 11304   0.104E+01    0.296E+01
DAV:  10    -0.516359393875E+03   -0.24246E+00   -0.52972E+00 11560   0.675E+00    0.183E+01
DAV:  11    -0.517943534088E+03   -0.15841E+01   -0.36763E+00 10704   0.515E+00    0.866E+00
DAV:  12    -0.515984638627E+03    0.19589E+01   -0.38132E+00 12152   0.693E+00    0.653E+00
DAV:  13    -0.515939472674E+03    0.45166E-01   -0.21257E+00 12648   0.500E+00    0.449E+00
DAV:  14    -0.515891535160E+03    0.47938E-01   -0.25150E-01 11064   0.224E+00    0.297E+00
DAV:  15    -0.515872819588E+03    0.18716E-01   -0.11952E-01 10680   0.106E+00    0.221E+00
DAV:  16    -0.515843841627E+03    0.28978E-01   -0.85269E-02 13328   0.168E+00    0.193E+00
DAV:  17    -0.515835915758E+03    0.79259E-02   -0.42380E-02 10312   0.573E-01    0.167E+00
DAV:  18    -0.515829729117E+03    0.61866E-02   -0.22678E-02 11304   0.655E-01    0.119E+00
DAV:  19    -0.515833595355E+03   -0.38662E-02   -0.30932E-02 12176   0.666E-01    0.826E-01
DAV:  20    -0.515833091117E+03    0.50424E-03   -0.94529E-03 11008   0.383E-01    0.742E-01
DAV:  21    -0.515833651164E+03   -0.56005E-03   -0.38859E-03 11632   0.211E-01    0.517E-01
DAV:  22    -0.515833708415E+03   -0.57250E-04   -0.13419E-03 11264   0.139E-01    0.460E-01
DAV:  23    -0.515831811165E+03    0.18972E-02   -0.57443E-03  9808   0.283E-01    0.520E-01
DAV:  24    -0.515831391000E+03    0.42017E-03   -0.37089E-03 12904   0.228E-01    0.259E-01
DAV:  25    -0.515831399880E+03   -0.88801E-05   -0.84849E-04 10864   0.883E-02    0.218E-01
DAV:  26    -0.515831359256E+03    0.40623E-04   -0.29300E-04 13536   0.886E-02    0.218E-01
DAV:  27    -0.515831345693E+03    0.13563E-04   -0.15381E-04  9520   0.356E-02    0.165E-01
DAV:  28    -0.515831328310E+03    0.17383E-04   -0.15743E-04 11640   0.465E-02    0.976E-02
DAV:  29    -0.515831321991E+03    0.63184E-05   -0.82593E-05 10504   0.316E-02    0.596E-02
DAV:  30    -0.515831310632E+03    0.11360E-04   -0.46225E-05 11000   0.290E-02    0.553E-02
DAV:  31    -0.515831304355E+03    0.62769E-05   -0.16307E-05  6824   0.241E-02
   1 F= -.51583130E+03 E0= -.51581626E+03  d E =-.300942E-01
  in kB      50.00463    49.96989    50.04841     0.00000     0.00000     0.13176
  external pressure =       50.01 kB  Pullay stress =        0.00 kB

S1 at 5 GPa, as DFT relaxed it:
P1; a 7.648, b 10.034, c 14.741, α 93.1, β 95.2, γ 92.4
Ta 0.773 0.447 0.780
Ta 0.095 0.531 0.905
Ta 0.051 0.423 0.642
Ta 0.291 0.347 0.794
Ta 0.503 0.539 0.905
Ta 0.467 0.432 0.639
Al 0.761 0.801 0.721
Al 0.716 0.241 0.381
Al 0.366 0.779 0.171
Al 0.906 0.093 0.180
Al 0.419 0.920 0.340
Al 0.263 0.801 0.715
Al 0.201 0.213 0.376
Al 0.854 0.816 0.126
Al 0.429 0.096 0.165
Al 0.884 0.880 0.337
Te 0.087 0.641 0.103
Te 0.994 0.385 0.435
Te 0.136 0.112 0.844
Te 0.009 0.957 0.678
Te 0.805 0.705 0.878
Te 0.755 0.257 0.630
Te 0.690 0.007 0.448
Te 0.852 0.011 0.008
Te 0.766 0.596 0.607
Te 0.304 0.354 0.986
Te 0.405 0.662 0.335
Te 0.683 0.279 0.208
Te 0.590 0.646 0.093
Te 0.465 0.368 0.439
Te 0.641 0.201 0.828
Te 0.517 0.954 0.680
Te 0.295 0.754 0.884
Te 0.256 0.213 0.623
Te 0.170 0.972 0.441
Te 0.490 0.029 0.997
Te 0.252 0.631 0.577
Te 0.798 0.389 0.971
Te 0.769 0.634 0.347
Te 0.180 0.259 0.202
N 0.060 0.463 0.776
N 0.398 0.947 0.221
N 0.493 0.492 0.771
N 0.889 0.932 0.224
Ta has 6 or 7 Te/N at 1.98–3.12 Å; Al has 4 Te/N at 1.77–2.74 Å; Te–Te contacts of 2.78–2.89 Å.

VASP's OSZICAR for S1 at 5 GPa, and the stress from its OUTCAR, to which the script adds a correction for the finite basis (the Pulay stress):
       N       E                     dE             d eps       ncg     rms          rms(c)
DAV:   1    -0.103392250058E+04   -0.10339E+04   -0.11529E+01  3920   0.104E+01    0.807E+01
DAV:   2    -0.103387487937E+04    0.47621E-01   -0.73448E-01  6080   0.370E+00    0.525E+01
DAV:   3    -0.103392304474E+04   -0.48165E-01   -0.49830E-01  5536   0.197E+00    0.194E+00
DAV:   4    -0.103388582275E+04    0.37222E-01   -0.87139E-02  5592   0.131E+00    0.102E+00
DAV:   5    -0.103388730967E+04   -0.14869E-02   -0.60330E-02  5344   0.588E-01    0.896E-01
DAV:   6    -0.103388669686E+04    0.61281E-03   -0.44285E-03  5344   0.310E-01    0.454E-01
DAV:   7    -0.103388741524E+04   -0.71839E-03   -0.79791E-03  5736   0.258E-01    0.215E-01
DAV:   8    -0.103388694130E+04    0.47394E-03   -0.12249E-03  5416   0.171E-01    0.126E-01
DAV:   9    -0.103388693467E+04    0.66295E-05   -0.22709E-03  5560   0.121E-01    0.730E-02
DAV:  10    -0.103388692373E+04    0.10941E-04   -0.16427E-04  4144   0.496E-02    0.498E-02
DAV:  11    -0.103388693427E+04   -0.10536E-04   -0.45846E-05  3416   0.147E-02
   1 F= -.10338869E+04 E0= -.10338869E+04  d E =-.208502E-07
  in kB      49.32384    49.70976    49.49482    -0.00676     0.02039    -0.03053
  external pressure =       49.51 kB  Pullay stress =        0.00 kB

TaTe3 at 5 GPa, as DFT relaxed it:
Cmcm; a 3.551, b 12.931, c 8.571, α 90.0, β 90.0, γ 90.0
Ta 4c 0.000 0.235 0.750
Te 8f 0.500 0.355 0.936
Te 4c 0.500 0.071 0.750
Ta has 8 Te at 2.77–2.93 Å; Te–Te contacts of 3.19 Å.

VASP's OSZICAR for TaTe3 at 5 GPa, and the stress from its OUTCAR, to which the script adds a correction for the finite basis (the Pulay stress):
       N       E                     dE             d eps       ncg     rms          rms(c)
DAV:   1    -0.255249748079E+03   -0.25525E+03   -0.25499E+00  5892   0.102E+01    0.484E+01
DAV:   2    -0.255257892450E+03   -0.81444E-02   -0.54246E-02  7328   0.109E+00    0.299E+01
DAV:   3    -0.255260410018E+03   -0.25176E-02   -0.14945E-02  6440   0.737E-01    0.217E+00
DAV:   4    -0.255260348844E+03    0.61175E-04   -0.42288E-04  7636   0.107E-01    0.441E-01
DAV:   5    -0.255260284169E+03    0.64674E-04   -0.36456E-04  6724   0.108E-01    0.149E-01
DAV:   6    -0.255260216082E+03    0.68088E-04   -0.86670E-05  6624   0.516E-02    0.145E-02
DAV:   7    -0.255260222694E+03   -0.66124E-05   -0.21101E-05  6004   0.184E-02    0.444E-02
DAV:   8    -0.255260222556E+03    0.13795E-06   -0.15900E-06  3364   0.573E-03
   1 F= -.25526022E+03 E0= -.25525649E+03  d E =-.746149E-02
  in kB      52.20659    48.45375    51.48852     0.00000    -0.00000     0.00000
  external pressure =       50.72 kB  Pullay stress =        0.00 kB

TaTe2 at 5 GPa, as DFT relaxed it:
C2/m; a 14.216, b 3.592, c 9.120, α 90.0, β 109.7, γ 90.0
Ta 2a 0.000 0.000 0.000
Ta 4i 0.638 0.000 0.289
Te 4i 0.653 0.000 0.008
Te 4i 0.799 0.500 0.377
Te 4i 0.000 0.000 0.688
Ta has 6 Te at 2.65–2.86 Å.

VASP's OSZICAR for TaTe2 at 5 GPa, and the stress from its OUTCAR, to which the script adds a correction for the finite basis (the Pulay stress):
       N       E                     dE             d eps       ncg     rms          rms(c)
DAV:   1    -0.307108004561E+03   -0.30711E+03   -0.32153E+00  9032   0.115E+01    0.583E+01
DAV:   2    -0.307098936541E+03    0.90680E-02   -0.19845E-01 11504   0.208E+00    0.364E+01
DAV:   3    -0.307224605426E+03   -0.12567E+00   -0.50639E-01 11504   0.332E+00    0.297E+00
DAV:   4    -0.307078760519E+03    0.14584E+00   -0.32259E-01 11808   0.213E+00    0.840E-01
DAV:   5    -0.307091039993E+03   -0.12279E-01   -0.27408E-02  9784   0.697E-01    0.519E-01
DAV:   6    -0.307090966925E+03    0.73067E-04   -0.28138E-03 10620   0.195E-01    0.248E-01
DAV:   7    -0.307090927500E+03    0.39425E-04   -0.46221E-04 10044   0.932E-02    0.136E-01
DAV:   8    -0.307090932411E+03   -0.49103E-05   -0.42412E-05 10348   0.268E-02    0.794E-02
DAV:   9    -0.307090934475E+03   -0.20648E-05   -0.97327E-06  9004   0.145E-02
   1 F= -.30709093E+03 E0= -.30708381E+03  d E =-.142504E-01
  in kB      49.03406    49.76572    49.79633     0.00000     0.00000     0.47123
  external pressure =       49.53 kB  Pullay stress =        0.00 kB

Al2Te3 at 5 GPa, as DFT relaxed it:
P1; a 3.964, b 6.736, c 9.805, α 85.7, β 79.8, γ 88.9
Al 0.133 0.066 0.429
Al 0.832 0.312 0.014
Al 0.509 0.865 0.686
Al 0.225 0.738 0.063
Te 0.931 0.979 0.863
Te 0.267 0.097 0.161
Te 0.579 0.236 0.544
Te 0.402 0.494 0.859
Te 0.075 0.704 0.532
Te 0.681 0.575 0.215
Al has 4 to 6 Te at 2.56–2.91 Å.

VASP's OSZICAR for Al2Te3 at 5 GPa, and the stress from its OUTCAR, to which the script adds a correction for the finite basis (the Pulay stress):
       N       E                     dE             d eps       ncg     rms          rms(c)
DAV:   1    -0.182422064545E+03   -0.18242E+03   -0.21165E+00  3104   0.646E+00    0.487E+00
DAV:   2    -0.182417141750E+03    0.49228E-02   -0.11244E-01  3648   0.153E+00    0.269E+00
DAV:   3    -0.182416239303E+03    0.90245E-03   -0.32602E-02  4008   0.694E-01    0.149E+00
DAV:   4    -0.182417821644E+03   -0.15823E-02   -0.52457E-03  3760   0.292E-01    0.306E-01
DAV:   5    -0.182417114996E+03    0.70665E-03   -0.13731E-03  3472   0.158E-01    0.306E-01
DAV:   6    -0.182417189123E+03   -0.74127E-04   -0.39666E-04  3800   0.641E-02    0.620E-02
DAV:   7    -0.182417168980E+03    0.20143E-04   -0.18814E-05  3432   0.224E-02    0.111E-01
DAV:   8    -0.182417184046E+03   -0.15065E-04   -0.36346E-06  2256   0.792E-03    0.520E-02
DAV:   9    -0.182417190543E+03   -0.64974E-05   -0.92410E-07  2048   0.577E-03    0.185E-02
DAV:  10    -0.182417192631E+03   -0.20880E-05   -0.10972E-06  2000   0.390E-03
   1 F= -.18241719E+03 E0= -.18241719E+03  d E =-.128625E-20
  in kB      48.42614    50.63696    50.07307    -0.30568    -0.06603    -0.11539
  external pressure =       49.71 kB  Pullay stress =        0.00 kB

AlN at 5 GPa, as DFT relaxed it:
P63mc; a 3.080, b 3.080, c 4.927, α 90.0, β 90.0, γ 120.0
Al 2b 0.333 0.667 0.501
N 2b 0.333 0.667 0.119
Al has 4 N at 1.87–1.88 Å.

VASP's OSZICAR for AlN at 5 GPa, and the stress from its OUTCAR, to which the script adds a correction for the finite basis (the Pulay stress):
       N       E                     dE             d eps       ncg     rms          rms(c)
DAV:   1    -0.380459085320E+02   -0.38046E+02   -0.10302E+00  2992   0.376E+00    0.225E+00
DAV:   2    -0.380407537374E+02    0.51548E-02   -0.51439E-02  3904   0.117E+00    0.209E+00
DAV:   3    -0.380409213706E+02   -0.16763E-03   -0.27240E-03  3312   0.198E-01    0.988E-01
DAV:   4    -0.380406982328E+02    0.22314E-03   -0.35536E-04  3376   0.138E-01    0.176E-01
DAV:   5    -0.380406118929E+02    0.86340E-04   -0.22379E-05  3952   0.247E-02    0.380E-02
DAV:   6    -0.380405950989E+02    0.16794E-04   -0.71053E-07  2688   0.408E-03    0.637E-03
DAV:   7    -0.380405897912E+02    0.53077E-05   -0.13312E-07  2608   0.376E-03    0.265E-03
DAV:   8    -0.380405910141E+02   -0.12230E-05   -0.23680E-08  2304   0.868E-04    0.101E-03
DAV:   9    -0.380405917501E+02   -0.73597E-06   -0.85623E-09  2368   0.106E-03
   1 F= -.38040592E+02 E0= -.38040592E+02  d E =-.219033E-22
  in kB      48.16542    48.16542    48.43728     0.00000     0.00000     0.00000
  external pressure =       48.26 kB  Pullay stress =        0.00 kB
